# Vibrations at the zone centre, in DFT: Fr5Hg, polymorph S6

Fr5Hg is treated as an alloy, with no charges.

Settings, polymorph S6 of Fr5Hg
Our DFT code, 500 eV, 0 K, no spin or spin–orbit coupling; structure and forces: r²SCAN+rVV10
state that was run: S22
occupations: Gaussian smearing of 0.1 eV; no gap in r²SCAN+rVV10 on the 7×4×1 k-mesh
error bars cover: k-mesh, cutoff, step and force noise; never the functional's error or temperature
not calculated: wave vectors other than Γ, anharmonicity
in the relaxation for these runs one Fr atom moved by 0.81 Å, the most of any, so the results are of a somewhat different structure from the one that they started from

Optical modes at Γ, polymorph S6 of Fr5Hg: P1, 24 atoms, 90.87 Å³/atom
modes: 69; imaginary: 0; noise floor of the force constants, for the lowest mode: 2 cm⁻¹
total energy at rest: -14571.4762 eV/atom, comparable only within one build of our DFT code
Raman active: 69A; infrared active: 69A; silent: none
mode  cm⁻¹        symmetry  kinetic energy; motion
1     1.9 ± 0.6   A         Fr 91%
2     3.4         A         Fr 97%
68    60.7        A         Hg 93%
69    64.2 ± 0.4  A         Hg 89%

Wall time and hardware
Our DFT code, r²SCAN+rVV10, a relaxation of the cell and the atoms: 24 atoms (P1 at rest), 7×4×1 k-points, 500 eV, 4.7 min on one NVIDIA GB200 GPU
Our DFT code, r²SCAN+rVV10, the forces and stress at rest: 24 atoms (P1 at rest), 7×4×1 k-points, 500 eV, 30 s on one NVIDIA GB200 GPU
Our DFT code, r²SCAN+rVV10, the forces of a displaced cell: 24 atoms (P1 at rest), 7×4×1 k-points, 500 eV, 28 s (median of 144 runs) on one NVIDIA GB200 GPU
Our DFT code, r²SCAN+rVV10, the forces of a frozen mode: 24 atoms (P1 at rest), 7×4×1 k-points, 500 eV, 28 s (median of 4 runs) on one NVIDIA GB200 GPU
Our DFT code, r²SCAN+rVV10, the forces of a frozen mode: 24 atoms (P1 at rest), 10×6×2 k-points, 500 eV, 101 s (median of 4 runs) on one NVIDIA GB200 GPU
Our DFT code, r²SCAN+rVV10, the forces of a frozen mode: 24 atoms (P1 at rest), 7×4×1 k-points, 650 eV, 41 s (median of 4 runs) on one NVIDIA GB200 GPU
